# Excerpts of the magnetic runs: Eu3Nb4CrO16 (part 1 of 2)

The nominal charges in Eu3Nb4CrO16 are Eu +3, Nb +5, Cr +3 and O -2.

Starting structure, polymorph S2, from a relaxation in r²SCAN+rVV10 that didn't meet its tolerances
atoms  volume (Å³ an atom)
48     12.069

Our DFT code, linear response in r²SCAN+U, polymorph S2, in a first state, with U in = Cr 4.0 eV, Eu 4.0 eV, cell repeated 2×1×1
Crystal: 96 atoms, lattice volume = 1158.591 Å³
Cr (atom 32 and its equivalents): n₀ = 4.1658, χ₀ = -0.2018 eV⁻¹, χ = -0.1169 eV⁻¹, U = 3.597 eV
Cr (atom 33 and its equivalents): n₀ = 4.1649, χ₀ = -0.2020 eV⁻¹, χ = -0.1170 eV⁻¹, U = 3.598 eV
Eu (atom 42 and its equivalents): n₀ = 6.0920, χ₀ = -0.0486 eV⁻¹, χ = -0.0431 eV⁻¹, U = 2.640 eV
Eu (atom 43 and its equivalents): n₀ = 6.0901, χ₀ = -0.0487 eV⁻¹, χ = -0.0432 eV⁻¹, U = 2.654 eV
Eu (atom 44 and its equivalents): n₀ = 6.0920, χ₀ = -0.0486 eV⁻¹, χ = -0.0431 eV⁻¹, U = 2.638 eV
Eu (atom 45 and its equivalents): n₀ = 6.0901, χ₀ = -0.0486 eV⁻¹, χ = -0.0430 eV⁻¹, U = 2.648 eV
Eu (atom 46 and its equivalents): n₀ = 6.0906, χ₀ = -0.0504 eV⁻¹, χ = -0.0443 eV⁻¹, U = 2.723 eV
Eu (atom 47 and its equivalents): n₀ = 6.0904, χ₀ = -0.0501 eV⁻¹, χ = -0.0441 eV⁻¹, U = 2.712 eV

Our DFT code, linear response in r²SCAN+U, polymorph S2, in the lowest state of an earlier search, with U in = Cr 3.6 eV, Eu 2.67 eV, cell repeated 2×1×1
Crystal: 96 atoms, lattice volume = 1158.591 Å³
Cr (atom 32 and its equivalents): n₀ = 4.1773, χ₀ = -0.2055 eV⁻¹, χ = -0.1180 eV⁻¹, U = 3.613 eV
Cr (atom 33 and its equivalents): n₀ = 4.1765, χ₀ = -0.2057 eV⁻¹, χ = -0.1180 eV⁻¹, U = 3.614 eV
Eu (atom 42 and its equivalents): n₀ = 6.1182, χ₀ = -0.0671 eV⁻¹, χ = -0.0551 eV⁻¹, U = 3.262 eV
Eu (atom 43 and its equivalents): n₀ = 6.1166, χ₀ = -0.0688 eV⁻¹, χ = -0.0560 eV⁻¹, U = 3.324 eV
Eu (atom 44 and its equivalents): n₀ = 6.1181, χ₀ = -0.0672 eV⁻¹, χ = -0.0551 eV⁻¹, U = 3.253 eV
Eu (atom 45 and its equivalents): n₀ = 6.1165, χ₀ = -0.0685 eV⁻¹, χ = -0.0558 eV⁻¹, U = 3.313 eV
Eu (atom 46 and its equivalents): n₀ = 6.1179, χ₀ = -0.0720 eV⁻¹, χ = -0.0578 eV⁻¹, U = 3.411 eV
Eu (atom 47 and its equivalents): n₀ = 6.1176, χ₀ = -0.0715 eV⁻¹, χ = -0.0575 eV⁻¹, U = 3.397 eV

Our DFT code, linear response in r²SCAN+U, polymorph S2, in the lowest state of the search below, with U in = Cr 3.61 eV, Eu 3.33 eV, cell repeated 2×1×1
Crystal: 96 atoms, lattice volume = 1158.591 Å³
Cr (atom 32 and its equivalents): n₀ = 4.1771, χ₀ = -0.2052 eV⁻¹, χ = -0.1179 eV⁻¹, U = 3.608 eV
Cr (atom 33 and its equivalents): n₀ = 4.1762, χ₀ = -0.2053 eV⁻¹, χ = -0.1179 eV⁻¹, U = 3.609 eV
Eu (atom 42 and its equivalents): n₀ = 6.1045, χ₀ = -0.0571 eV⁻¹, χ = -0.0489 eV⁻¹, U = 2.956 eV
Eu (atom 43 and its equivalents): n₀ = 6.1027, χ₀ = -0.0579 eV⁻¹, χ = -0.0493 eV⁻¹, U = 2.999 eV
Eu (atom 44 and its equivalents): n₀ = 6.1045, χ₀ = -0.0571 eV⁻¹, χ = -0.0489 eV⁻¹, U = 2.956 eV
Eu (atom 45 and its equivalents): n₀ = 6.1026, χ₀ = -0.0577 eV⁻¹, χ = -0.0492 eV⁻¹, U = 2.991 eV
Eu (atom 46 and its equivalents): n₀ = 6.1036, χ₀ = -0.0602 eV⁻¹, χ = -0.0508 eV⁻¹, U = 3.078 eV
Eu (atom 47 and its equivalents): n₀ = 6.1034, χ₀ = -0.0599 eV⁻¹, χ = -0.0506 eV⁻¹, U = 3.061 eV

U by element, polymorph S2. The U used comes from the state before the last search, as the mean over that element's sites, and the last column is how far it moves when recalculated in that search's lowest state
element  U used (eV)  from             change (eV)
Cr       3.61         linear response  0.0
Eu       3.33         linear response  -0.32

Occupation-matrix control in r²SCAN+U, polymorph S2, Cr with 3 electrons: 12 of 12 starts converged (the shell has 10 high-spin fillings), and the lowest 10 are listed
start                  above lowest (eV an ion)  gap (eV)  moments (μB)
↑ z2 xz yz, ↓ none     0.0000                    0.91      Cr +2.43,+2.43 Eu |m| 5.91 to 5.92
↑ z2 yz xy, ↓ none     0.0000                    0.91      Cr +2.43,+2.43 Eu |m| 5.91 to 5.92
↑ z2 yz x2-y2, ↓ none  0.0000                    0.91      Cr +2.43,+2.43 Eu |m| 5.91 to 5.92
↑ z2 xz x2-y2, ↓ none  0.0000                    0.91      Cr +2.43,+2.43 Eu |m| 5.91 to 5.92
↑ z2 x2-y2 xy, ↓ none  0.0000                    0.91      Cr +2.43,+2.43 Eu |m| 5.91 to 5.92
↑ xz x2-y2 xy, ↓ none  0.0001                    0.91      Cr +2.43,+2.43 Eu |m| 5.91 to 5.92
↑ yz x2-y2 xy, ↓ none  0.0002                    0.90      Cr +2.43,+2.43 Eu |m| 5.91 to 5.92
↑ z2 xz xy, ↓ none     0.0003                    0.90      Cr +2.43,+2.43 Eu |m| 5.91 to 5.92
↑ xz yz xy, ↓ none     0.0656                    0.78      Cr +2.43,+2.43 Eu |m| 5.89 to 5.92
↑ xz yz x2-y2, ↓ none  0.0678                    0.77      Cr +2.43,+2.43 Eu |m| 5.89 to 5.92

Occupation-matrix control in r²SCAN+U, polymorph S2, Eu with 6 electrons: 11 of 11 starts converged, and the lowest 11 end within 1 meV an ion of each other
above lowest (eV an ion)  gap (eV)  moments (μB)
0.0000                    0.92      Cr +2.43,+2.43 Eu |m| 5.91 to 5.92

U-ramping in r²SCAN+U, polymorph S2
share of U  E (eV)         gap (eV)
0           not converged

The routes to the ground state at that U, polymorph S2. Each is named for its start, which the run is free to leave. The fillings tried have the nominal charge's count of electrons, or one within an electron of it. Where none of them beat the state that the search began with, an element's lowest filling is that state's
route                          E (eV)         gap (eV)  moments (μB)
lowest of all                  -114206.90154  0.916     Cr +2.43,+2.43 Eu +5.91,+5.91,-5.91,+5.91,+5.92,+5.92
each element's lowest filling  -114206.90017  0.904     Cr +2.43,+2.43 Eu +5.91,+5.91,+5.91,+5.91,+5.92,+5.92
Our code's search              -114206.90152  0.917     Cr +2.43,+2.43 Eu +5.91,+5.91,-5.91,+5.91,+5.92,+5.92
U-ramping                      not converged            none

Unlike fillings after relaxation of the cell and atoms in r²SCAN+U+D4, polymorph S2. The spin orders are calculated on filling 2
state      atoms  volume (Å³ an atom)  space group  E (eV)         gap (eV)  moments (μB)
filling 1  48     12.097               P1           -114211.39997  1.685     Cr +2.49,+2.49 Eu +5.91,+5.91,+5.91,+5.91,+5.91,+5.92
filling 2  48     12.097               P1           -114211.39997  1.685     Cr +2.49,+2.49 Eu +5.91,+5.91,+5.91,+5.91,+5.91,+5.92

The primitive cell to which the supercells and wavevectors below refer, and its spins, polymorph S2
a =   5.2724  -0.0005  -0.0080  (Å; length 5.272)
b =   0.0009   5.5074  -0.0137  (Å; length 5.507)
c =   1.0985   0.5707  19.9936  (Å; length 20.032)
element  fractional position   moment (μB)
Cr       0.7649 0.6344 0.0004  +2.49
Cr       0.2645 0.3410 0.0004  +2.49
Eu       0.7202 0.7796 0.5003  +5.91
Eu       0.2610 0.2696 0.7589  +5.91
Eu       0.2137 0.2884 0.5003  +5.91
Eu       0.7614 0.7513 0.7589  +5.91
Eu       0.2651 0.2211 0.2421  +5.91
Eu       0.7719 0.7109 0.2421  +5.92

Collinear spin orders in r²SCAN+U, polymorph S2, with the occupation matrices held (which in tests changed such energies by up to about a third): the lowest 14 of 33, each against parallel spins in its own supercell (rows of the matrix on the primitive cell)
supercell    spins             above parallel (meV a primitive cell)  gap (eV)
100/011/002  duudduudududduud  -2.954                                 1.74
100/010/001  uuuddudu          -2.721                                 1.68
100/010/001  uuuuddud          -2.436                                 1.69
100/011/002  duduuuddududdduu  -1.516                                 1.74
100/011/002  udddduudduuuuddu  -1.466                                 1.75
100/011/002  udduudddduudduuu  -1.456                                 1.74
100/011/002  uduuuudddudddduu  -1.248                                 1.74
101/011/002  uududuuuuuududdd  -1.193                                 1.71
100/010/001  uududuuu          0.251                                  1.69
100/011/002  udduduuudududuuu  0.474                                  1.74
100/010/001  uudddddd          1.268                                  1.68
100/010/001  uuududdd          1.508                                  1.70
101/011/002  dudduuduudduudud  8.423                                  1.78
101/011/002  duuddduuudduuudd  8.532                                  1.78

The order that is called the lowest from here on, polymorph S2
duudduudududduud in 100/011/002

Heisenberg fit, E = −Σ J s·s′ over pairs of unit spins within 7.0 Å, polymorph S2: 33 orders, rms energy 12.333 meV, rms miss of an order that is left out 0.187 meV
pair   distance (Å)  pairs a cell  J (meV)         error (meV)
Cr–Cr  3.09–3.09     2             4.888           0.014
Cr–Cr  4.70–4.70     2             -0.052          0.013
Cr–Cr  5.27–5.27     2             0.125           0.017
Cr–Cr  5.51–5.51     2             -0.022          0.015
Cr–Eu  4.86–4.87     4             0.033           0.009
Cr–Eu  5.78–5.80     4             0.012           0.008
Cr–Eu  6.03–6.05     4             -0.007          0.008
Cr–Eu  6.33–6.35     4             0.006           0.008
Cr–Eu  6.56–6.57     4             0.020           0.008
Cr–Eu  6.93–6.98     8             0.053           0.005
Eu–Eu  3.74–3.83     8             -0.141          0.006
Eu–Eu  3.87–3.89     4             -0.137          0.010
Eu–Eu  5.19–5.27     10            0.008           0.004
Eu–Eu  5.51–5.51     6             -0.013          0.005
Eu–Eu  6.19–6.27     8             -0.001          0.004
Eu–Eu  6.61–6.69     8             not determined

Our DFT code, HSE06, polymorph S2, the lowest order, run in supercell 100/011/002
Crystal: 96 atoms, lattice volume = 1161.293 Å³
Magnetization: 0.0000 μB (426.0000 up, 426.0000 down)
Absolute magnetization: 85.8534 μB (∫|ρ↑−ρ↓|, with the PAW one-centre terms)
E sigma→0 (E₀):  -228017.505967 eV

Our DFT code, HSE06, polymorph S2, a rival (uuuddudu in 100/010/001), run in supercell 100/011/002
Crystal: 96 atoms, lattice volume = 1161.293 Å³
Magnetization: 12.0000 μB (432.0000 up, 420.0000 down)
Absolute magnetization: 85.8904 μB (∫|ρ↑−ρ↓|, with the PAW one-centre terms)
E sigma→0 (E₀):  -228017.502437 eV




The lowest order after its own relaxation in r²SCAN+U+D4, polymorph S2. A supercell has its own k-mesh, so this energy doesn't compare with the primitive cell's
state         atoms  volume (Å³ an atom)  space group  E (eV)         gap (eV)  moments (μB)
lowest order  96     12.097               P1           -228422.80696  1.743     Cr -2.49,+2.49,+2.49,-2.49 Eu |m| 5.91 to 5.92



Our DFT code, the run with spin–orbit coupling, polymorph S2. Fully relativistic potentials give this energy a zero of its own.
  R²SCAN+U gives a shell that isn't half full too little orbital moment, in an f shell by several times, so its orbital and total
  moments here are unreliable
Magnetization: |M| = 0.0021 μB,  M = (-0.0000, -0.0021, -0.0003) μB
E sigma→0 (E₀):  -228105.483680 eV
--- Hubbard shell moments (per corrected site; Tr N in electrons; μ in μ_B) ---
  shell 0 (Cr): Tr N=4.1542  μ_S=(-2.8941, +0.0000, -0.0000)  μ_L=(+0.0273, +0.0000, +0.0003)  μ=(-2.8669, +0.0000, +0.0003)
  shell 1 (Cr): Tr N=4.1542  μ_S=(+2.8941, +0.0000, +0.0000)  μ_L=(-0.0273, +0.0000, -0.0003)  μ=(+2.8668, +0.0000, -0.0003)
  shell 2 (Eu): Tr N=6.1015  μ_S=(+5.9329, -0.0003, -0.0000)  μ_L=(-0.3651, +0.0044, +0.0000)  μ=(+5.5679, +0.0041, +0.0000)
  shell 3 (Eu): Tr N=6.0994  μ_S=(-5.9313, -0.0000, +0.0000)  μ_L=(+0.3666, -0.0007, -0.0001)  μ=(-5.5647, -0.0007, -0.0000)
  shell 4 (Eu): Tr N=6.1017  μ_S=(-5.9330, -0.0002, -0.0001)  μ_L=(+0.3640, +0.0033, +0.0013)  μ=(-5.5690, +0.0031, +0.0012)
  (the other shells' lines are left out)

Our DFT code, high-frequency dielectric tensor by linear response in HSE06, polymorph S2, and the hybrid's share of exact exchange
  4.665    0.004   -0.085
  0.004    4.434   -0.033
 -0.085   -0.033    4.835
3 / trace = 3 / 13.934 = 0.215
Our DFT code warned that the k-mesh looks too coarse for this response.

On the structure relaxed in r2SCAN+EpsX+D4, polymorph S2 (96 atoms, P1, 11.887 Å³ an atom). The gaps are between the points of a coarse k-mesh, and so are upper limits
method and order                E (eV)         gap (eV)  net moment (μB)  moments (μB)
r2SCAN+EpsX+D4, lowest order    -228375.01699  3.938     0.0              Cr -2.45,+2.45,+2.45,-2.45 Eu |m| 5.91 to 5.92
r2SCAN+EpsX+D4, parallel spins  -228375.00742  3.828     60.0             Cr +2.45,+2.45,+2.45,+2.45 Eu |m| 5.91 to 5.92
HSE06+D4, lowest order          -228037.58649  2.976     0.0              Cr -2.44,+2.44,+2.44,-2.44 Eu |m| 5.89 to 5.90
runs in which some moments turned over or changed size, to under a third, and which so ended in another state than they started in: the second row

The lowest order's own cell after that relaxation, and its moments over 0.3 μB, polymorph S2
a =  -5.2425   0.0005   0.0091  (Å; length 5.243)
b =   0.0019  10.9521  -0.0254  (Å; length 10.952)
c =  -1.0869   4.9053 -19.8836  (Å; length 20.509)
element  fractional position   moment (μB)
Cr       0.2350 0.3169 0.9996  -2.45
Cr       0.7355 0.6710 0.9996  +2.45
Eu       0.2796 0.6401 0.4997  +5.91
Eu       0.7386 0.5146 0.2407  -5.91
Eu       0.7865 0.3947 0.4997  -5.91
Eu       0.2381 0.7552 0.2407  +5.91
Eu       0.7355 0.2312 0.7584  +5.91
Eu       0.2283 0.4760 0.7584  -5.92
Cr       0.2350 0.8169 0.9996  +2.45
Cr       0.7355 0.1711 0.9996  -2.45
Eu       0.2796 0.1401 0.4997  +5.91
Eu       0.7386 0.0146 0.2407  -5.91
Eu       0.7865 0.8947 0.4997  -5.91
Eu       0.2381 0.2552 0.2407  +5.91
Eu       0.7355 0.7312 0.7584  +5.91
Eu       0.2283 0.9760 0.7584  -5.92

Starting structure, polymorph S3, from a relaxation in r²SCAN+rVV10 that didn't meet its tolerances
atoms  volume (Å³ an atom)
48     12.096

Our DFT code, linear response in r²SCAN+U, polymorph S3, in a first state, with U in = Cr 4.0 eV, Eu 4.0 eV, cell repeated 2×1×1
Crystal: 96 atoms, lattice volume = 1161.170 Å³
Cr (atom 32 and its equivalents): n₀ = 4.1697, χ₀ = -0.2011 eV⁻¹, χ = -0.1167 eV⁻¹, U = 3.601 eV
Cr (atom 33 and its equivalents): n₀ = 4.1697, χ₀ = -0.2011 eV⁻¹, χ = -0.1167 eV⁻¹, U = 3.601 eV
Eu (atom 42 and its equivalents): n₀ = 6.0914, χ₀ = -0.0486 eV⁻¹, χ = -0.0431 eV⁻¹, U = 2.627 eV
Eu (atom 43 and its equivalents): n₀ = 6.1253, χ₀ = -0.0733 eV⁻¹, χ = -0.0582 eV⁻¹, U = 3.527 eV
Eu (atom 44 and its equivalents): n₀ = 6.0914, χ₀ = -0.0486 eV⁻¹, χ = -0.0431 eV⁻¹, U = 2.627 eV
Eu (atom 45 and its equivalents): n₀ = 6.1253, χ₀ = -0.0733 eV⁻¹, χ = -0.0582 eV⁻¹, U = 3.526 eV
Eu (atom 46 and its equivalents): n₀ = 6.0901, χ₀ = -0.0493 eV⁻¹, χ = -0.0436 eV⁻¹, U = 2.673 eV
Eu (atom 47 and its equivalents): n₀ = 6.0901, χ₀ = -0.0493 eV⁻¹, χ = -0.0436 eV⁻¹, U = 2.672 eV

Our DFT code, linear response in r²SCAN+U, polymorph S3, in the lowest state of the search below, with U in = Cr 3.6 eV, Eu 2.94 eV, cell repeated 2×1×1
Crystal: 96 atoms, lattice volume = 1161.170 Å³
Cr (atom 32 and its equivalents): n₀ = 4.1813, χ₀ = -0.2049 eV⁻¹, χ = -0.1177 eV⁻¹, U = 3.615 eV
Cr (atom 33 and its equivalents): n₀ = 4.1813, χ₀ = -0.2049 eV⁻¹, χ = -0.1177 eV⁻¹, U = 3.615 eV
Eu (atom 42 and its equivalents): n₀ = 6.1117, χ₀ = -0.0629 eV⁻¹, χ = -0.0526 eV⁻¹, U = 3.138 eV
Eu (atom 43 and its equivalents): n₀ = 6.1523, χ₀ = -0.0950 eV⁻¹, χ = -0.0690 eV⁻¹, U = 3.972 eV
Eu (atom 44 and its equivalents): n₀ = 6.1117, χ₀ = -0.0629 eV⁻¹, χ = -0.0526 eV⁻¹, U = 3.138 eV
Eu (atom 45 and its equivalents): n₀ = 6.1523, χ₀ = -0.0949 eV⁻¹, χ = -0.0689 eV⁻¹, U = 3.971 eV
Eu (atom 46 and its equivalents): n₀ = 6.1110, χ₀ = -0.0651 eV⁻¹, χ = -0.0538 eV⁻¹, U = 3.222 eV
Eu (atom 47 and its equivalents): n₀ = 6.1110, χ₀ = -0.0651 eV⁻¹, χ = -0.0538 eV⁻¹, U = 3.221 eV

U by element, polymorph S3. The U used comes from the state before the last search, as the mean over that element's sites, and the last column is how far it moves when recalculated in that search's lowest state
element  U used (eV)  from             change (eV)
Cr       3.6          linear response  0.02
Eu       2.94         linear response  0.5

Occupation-matrix control in r²SCAN+U, polymorph S3, Cr with 3 electrons: 12 of 12 starts converged (the shell has 10 high-spin fillings), and the lowest 10 are listed. Heights are counted from the state that the search began with, which lies below them all
start                  above lowest (eV an ion)  gap (eV)  moments (μB)
↑ z2 xz yz, ↓ none     0.0005                    0.77      Cr +2.42,+2.42 Eu |m| 5.91 to 5.94
↑ z2 xz x2-y2, ↓ none  0.0005                    0.77      Cr +2.42,+2.42 Eu |m| 5.91 to 5.94
↑ xz yz xy, ↓ none     0.0006                    0.77      Cr +2.42,+2.42 Eu |m| 5.91 to 5.94
↑ yz x2-y2 xy, ↓ none  0.0006                    0.77      Cr +2.42,+2.42 Eu |m| 5.91 to 5.94
↑ xz yz x2-y2, ↓ none  0.0006                    0.76      Cr +2.42,+2.42 Eu |m| 5.91 to 5.94
↑ z2 x2-y2 xy, ↓ none  0.0006                    0.76      Cr +2.42,+2.42 Eu |m| 5.91 to 5.94
↑ z2 yz x2-y2, ↓ none  0.0006                    0.77      Cr +2.42,+2.42 Eu |m| 5.91 to 5.94
↑ z2 yz xy, ↓ none     0.0007                    0.76      Cr +2.42,+2.42 Eu |m| 5.91 to 5.94
↑ xz x2-y2 xy, ↓ none  0.0008                    0.76      Cr +2.42,+2.42 Eu |m| 5.91 to 5.94
↑ yz xy, ↓ xy          1.2578                    0.26      Cr +0.81,+0.81 Eu |m| 5.91 to 5.94

Occupation-matrix control in r²SCAN+U, polymorph S3, Eu with 6 electrons: 11 of 11 starts converged (its two orbital bases give 11 distinct high-spin fillings), and the lowest 10 are listed. Heights are counted from the state that the search began with, which lies below them all
start                                              above lowest (eV an ion)  gap (eV)  moments (μB)
↑ x3 y3 z3 x(y2-z2) y(z2-x2) z(x2-y2), ↓ none      0.0002                    0.76      Cr +2.42,+2.42 Eu |m| 5.91 to 5.94
↑ y3 z3 x(y2-z2) y(z2-x2) z(x2-y2) xyz, ↓ none     0.0002                    0.77      Cr +2.42,+2.42 Eu |m| 5.91 to 5.94
↑ x3 z3 x(y2-z2) y(z2-x2) z(x2-y2) xyz, ↓ none     0.0002                    0.77      Cr +2.42,+2.42 Eu |m| 5.91 to 5.94
↑ z3 xz2 yz2 z(x2-y2) xyz y(3x2-y2), ↓ none        0.0002                    0.77      Cr +2.42,+2.42 Eu |m| 5.91 to 5.94
↑ z3 yz2 z(x2-y2) xyz x(x2-3y2) y(3x2-y2), ↓ none  0.0002                    0.77      Cr +2.42,+2.42 Eu |m| 5.91 to 5.94
↑ x3 y3 z3 x(y2-z2) y(z2-x2) xyz, ↓ none           0.0002                    0.77      Cr +2.42,+2.42 Eu |m| 5.91 to 5.94
↑ z3 xz2 z(x2-y2) xyz x(x2-3y2) y(3x2-y2), ↓ none  0.0002                    0.77      Cr +2.42,+2.42 Eu |m| 5.91 to 5.94
↑ x3 y3 z3 x(y2-z2) z(x2-y2) xyz, ↓ none           0.0002                    0.77      Cr +2.42,+2.42 Eu |m| 5.91 to 5.94
↑ z3 xz2 yz2 z(x2-y2) xyz x(x2-3y2), ↓ none        0.0234                    0.61      Cr +2.42,+2.42 Eu |m| 5.90 to 5.94
↑ x3 y3 z3 y(z2-x2) z(x2-y2) xyz, ↓ none           0.0419                    0.59      Cr +2.42,+2.42 Eu |m| 5.89 to 5.94

U-ramping in r²SCAN+U, polymorph S3
share of U  E (eV)         gap (eV)
0           -114209.80796  0.024
0.1         -114203.04989  0.067
0.2         -114208.46237  0.028
0.4         -114207.23111  0.072
0.6         -114206.07351  0.161
0.8         -114204.96033  0.462
1           -114203.88316  0.776

The routes to the ground state at that U, polymorph S3. Each is named for its start, which the run is free to leave. The fillings tried have the nominal charge's count of electrons, or one within an electron of it. Where none of them beat the state that the search began with, an element's lowest filling is that state's
route                          E (eV)         gap (eV)  moments (μB)
lowest of all                  -114206.94768  0.785     Cr +2.42,+2.42 Eu -5.91,+5.94,+5.91,+5.94,+5.91,+5.91
each element's lowest filling  -114206.94639  0.766     Cr +2.42,+2.42 Eu +5.91,+5.94,+5.91,+5.94,+5.91,+5.91
Our code's search              -114206.94692  0.768     Cr +2.42,+2.42 Eu +5.91,+5.94,+5.91,+5.94,+5.91,-5.91
U-ramping                      -114203.88316  0.776     Cr -2.42,-2.42 Eu +5.91,+5.94,+0.00,+5.94,+5.91,+5.91

Unlike fillings after relaxation of the cell and atoms in r²SCAN+U+D4, polymorph S3. The spin orders are calculated on filling 1
state      atoms  volume (Å³ an atom)  space group  E (eV)         gap (eV)  moments (μB)
filling 1  48     12.13                Cc           -114211.44496  1.504     Cr +2.48,+2.48 Eu +5.91,+5.94,+5.91,+5.94,+5.91,+5.91
filling 2  48     12.13                Cc           -114211.44496  1.504     Cr +2.48,+2.48 Eu +5.91,+5.94,+5.91,+5.94,+5.91,+5.91
filling 3  48     12.116               Cc           -114208.94991  1.126     Cr +0.84,+0.84 Eu +5.91,+5.94,+5.91,+5.94,+5.91,+5.91

The same in HSE06+D4, polymorph S3
state      E (eV)         gap (eV)  moments (μB)
filling 1  -114018.44491  2.855     Cr +2.47,+2.47 Eu +5.90,+5.91,+5.90,+5.91,-5.89,+5.89
filling 3  -114016.23629  2.193     Cr +0.83,+0.83 Eu +5.90,+5.91,+5.90,+5.91,+5.89,+5.89

The primitive cell to which the supercells and wavevectors below refer, and its spins, polymorph S3
a =   0.2953  -0.0000  -5.2368  (Å; length 5.245)
b =  -0.0001  -5.5291  -0.0000  (Å; length 5.529)
c = -20.1067   2.7643  -0.0221  (Å; length 20.296)
element  fractional position   moment (μB)
Cr       0.5646 0.8307 0.3683  +2.48
Cr       0.0645 0.5368 0.3683  +2.48
Eu       0.8165 0.1746 0.8667  +5.91
Eu       0.9658 0.3132 0.1260  +5.94
Eu       0.3165 0.6913 0.8667  +5.91
Eu       0.4659 0.8118 0.1259  +5.94
Eu       0.6661 0.0448 0.6091  +5.91
Eu       0.1661 0.5635 0.6091  +5.91

Collinear spin orders in r²SCAN+U, polymorph S3, with the occupation matrices held (which in tests changed such energies by up to about a third): the lowest 14 of 36, each against parallel spins in its own supercell (rows of the matrix on the primitive cell)
supercell    spins             above parallel (meV a primitive cell)  gap (eV)
100/010/001  uuuuduud          -2.002                                 1.49
100/010/001  uuuududu          -1.873                                 1.49
100/020/001  uuuddddudduddddu  -1.467                                 1.54
100/020/001  uuuudududdudddud  -1.347                                 1.55
100/010/001  uuuuddud          -1.133                                 1.48
100/020/001  ddduudduuuduuddu  -1.128                                 1.54
100/011/002  uuuddududduddudu  -0.998                                 1.54
100/020/001  uuuuuududdddddud  -0.964                                 1.55
100/020/001  dduuuuuuuudddddd  -0.542                                 1.56
101/011/002  uuduuuuduuuddddu  -0.186                                 1.50
100/020/001  dddududuuuudddud  -0.043                                 1.56
100/010/001  uududuuu          0.316                                  1.49
100/010/001  uuuddddd          1.160                                  1.49
100/010/001  uuuuuddd          1.989                                  1.49

The order that is called the lowest from here on, polymorph S3
uuuuduud in 100/010/001

Heisenberg fit, E = −Σ J s·s′ over pairs of unit spins within 7.0 Å, polymorph S3: 36 orders, rms energy 11.660 meV, rms miss of an order that is left out 0.478 meV
pair   distance (Å)  pairs a cell  J (meV)         error (meV)
Cr–Cr  3.09–3.09     2             4.865           0.047
Cr–Cr  4.70–4.70     2             -0.004          0.051
Cr–Cr  5.24–5.25     2             0.131           0.056
Cr–Cr  5.53–5.53     2             -0.080          0.045
Cr–Eu  4.87–4.91     4             0.098           0.030
Cr–Eu  5.79–5.84     4             0.029           0.028
Cr–Eu  6.02–6.06     4             0.012           0.027
Cr–Eu  6.35–6.36     4             0.013           0.024
Cr–Eu  6.56–6.57     4             0.020           0.022
Cr–Eu  6.95–7.00     8             0.048           0.014
Eu–Eu  3.74–3.82     8             -0.065          0.017
Eu–Eu  3.88–3.89     4             -0.156          0.026
Eu–Eu  5.20–5.25     10            0.003           0.012
Eu–Eu  5.53–5.53     6             not determined
Eu–Eu  6.19–6.28     8             not determined
Eu–Eu  6.61–6.69     8             not determined

Our DFT code, HSE06, polymorph S3, the lowest order, run in supercell 100/010/001
Crystal: 48 atoms, lattice volume = 582.218 Å³
Magnetization: 18.0000 μB (222.0000 up, 204.0000 down)
Absolute magnetization: 43.0395 μB (∫|ρ↑−ρ↓|, with the PAW one-centre terms)
E sigma→0 (E₀):  -114008.660061 eV

Our DFT code, HSE06, polymorph S3, a rival (uuuududu in 100/010/001), run in supercell 100/010/001
Crystal: 48 atoms, lattice volume = 582.218 Å³
Magnetization: 18.0000 μB (222.0000 up, 204.0000 down)
Absolute magnetization: 43.0383 μB (∫|ρ↑−ρ↓|, with the PAW one-centre terms)
E sigma→0 (E₀):  -114008.659987 eV

That rival above the lowest order, polymorph S3. It is the closest among the orders that fit one supercell with the lowest, kept their moments before the hybrid and differ from it in the fitted pairs' alignments. The hybrid's difference is rounded to a hundredth of a meV
functional  meV a primitive cell
r²SCAN+U    0.129
HSE06       0.070

Classical Monte Carlo on the fitted couplings, without anisotropy, polymorph S3. Those that aren't determined keep the damped fit's own values. The order parameter m is the root of the spins' share in their strongest wavevector, and the other columns are the largest cell's. χ is from the net moment's mean square with nothing subtracted, so in a cell with a net moment it grows with the cell
T (K)  m, 576 spins  m, 1024 spins  m, 4608 spins  C (k_B a spin)  χ (μB/T a spin)  net moment / saturation  wavevector
1.18   0.470         0.433          0.366          0.80            4.09             0.013                    0 0.5 0.25
1.56   0.392         0.421          0.349          0.60            3.39             0.013                    0 0.5 0.25
2      0.407         0.334          0.292          0.57            3.37             0.015                    0 0.5 0.25
2.57   0.369         0.348          0.291          0.40            2.86             0.015                    0 0.5 0.5
3.41   0.325         0.302          0.253          0.35            2.46             0.016                    0 0.5 0.25
4.52   0.307         0.282          0.225          0.31            1.89             0.017                    0 0.5 0.25
5.59   0.304         0.270          0.197          0.33            1.67             0.017                    0 0.5 0.25
7.42   0.289         0.246          0.155          0.33            1.27             0.017                    0 0.5 0.25

Peaks in that Monte Carlo, polymorph S3
spins  peak of m's variance (K)  maximum of smoothed C (K)  its height (k_B a spin)
576    1.47                      0.888                      1.22
1024   0.83                      0.827                      1.27
4608   3.85                      0.827 (the coldest run)    1.08
peak of m's variance for 8 sets of couplings drawn from the fit's errors, each cooled through half as many temperatures, 576 spins (K): 0.98, 1.18, 0.99, 1.52, 1.0, 0.92, 2.27, 2.22
their standard deviation (K): 0.56
m at the lowest temperature (0.827 K), from the smallest cell to the largest: 0.483, 0.441, 0.385
the largest cell's strongest wavevector at the 23 temperatures below the peak: 0 0.5 0.25 at 16; 0 0.5 0.5 at 5; 0 0.5 0 at 2
its highest m there: 0.457, too low to establish an order with one wavevector

The lowest order after its own relaxation in r²SCAN+U+D4, polymorph S3
state         atoms  volume (Å³ an atom)  space group  E (eV)         gap (eV)  moments (μB)
lowest order  48     12.13                Cc           -114211.44697  1.509     Cr +2.48,+2.48 Eu +5.91,+5.94,-5.91,+5.94,+5.91,-5.91



Our DFT code, the run with spin–orbit coupling, polymorph S3. Fully relativistic potentials give this energy a zero of its own.
  R²SCAN+U gives a shell that isn't half full too little orbital moment, in an f shell by several times, so its orbital and total
  moments here are unreliable
Magnetization: |M| = 17.9443 μB,  M = (+17.9443, +0.0001, +0.0001) μB
E sigma→0 (E₀):  -114052.783284 eV
--- Hubbard shell moments (per corrected site; Tr N in electrons; μ in μ_B) ---
  shell 0 (Cr): Tr N=4.1552  μ_S=(+2.8927, +0.0000, -0.0000)  μ_L=(-0.0292, +0.0000, +0.0002)  μ=(+2.8635, +0.0000, +0.0002)
  shell 1 (Cr): Tr N=4.1551  μ_S=(+2.8926, -0.0000, -0.0000)  μ_L=(-0.0292, -0.0000, +0.0002)  μ=(+2.8633, -0.0000, +0.0002)
  shell 2 (Eu): Tr N=6.1086  μ_S=(+5.9345, -0.0000, -0.0000)  μ_L=(-0.3693, +0.0003, -0.0012)  μ=(+5.5651, +0.0003, -0.0013)
  shell 3 (Eu): Tr N=6.1460  μ_S=(+5.9736, +0.0003, +0.0002)  μ_L=(-0.3386, -0.0034, -0.0024)  μ=(+5.6350, -0.0032, -0.0022)
  shell 4 (Eu): Tr N=6.1085  μ_S=(-5.9345, +0.0000, +0.0001)  μ_L=(+0.3692, +0.0000, +0.0010)  μ=(-5.5653, +0.0001, +0.0011)
  (the other shells' lines are left out)

Our DFT code, high-frequency dielectric tensor by linear response in HSE06, polymorph S3, and the hybrid's share of exact exchange
  4.855    0.004   -0.102
  0.004    4.491    0.000
 -0.102    0.000    4.632
3 / trace = 3 / 13.979 = 0.215
Our DFT code warned that the k-mesh looks too coarse for this response.

On the structure relaxed in r2SCAN+EpsX+D4, polymorph S3 (48 atoms, Cc, 11.92 Å³ an atom). The gaps are between the points of a coarse k-mesh, and so are upper limits
method and order                E (eV)         gap (eV)  net moment (μB)  moments (μB)
r2SCAN+EpsX+D4, lowest order    -114187.31862  3.743     18.0             Cr +2.45,+2.45 Eu +5.91,+5.93,-5.91,+5.93,+5.91,-5.91
r2SCAN+EpsX+D4, parallel spins  -114187.31517  3.742     42.0             Cr +2.45,+2.45 Eu +5.91,+5.93,+5.91,+5.93,+5.91,+5.91
HSE06+D4, lowest order          -114018.63332  2.807     18.0             Cr +2.44,+2.44 Eu +5.89,+5.91,-5.89,+5.91,+5.89,-5.89

The lowest order's own cell after that relaxation, and its moments over 0.3 μB, polymorph S3
a =   0.2950  -0.0000  -5.2076  (Å; length 5.216)
b =  -0.0000  -5.4988  -0.0000  (Å; length 5.499)
c = -19.9800   2.7494  -0.0160  (Å; length 20.168)
element  fractional position   moment (μB)
Cr       0.5644 0.8297 0.3683  +2.45
Cr       0.0644 0.5377 0.3683  +2.45
Eu       0.8167 0.1743 0.8668  +5.91
Eu       0.9664 0.3133 0.1264  +5.93
Eu       0.3167 0.6916 0.8668  -5.91
Eu       0.4664 0.8123 0.1264  +5.93
Eu       0.6655 0.0443 0.6086  +5.91
Eu       0.1655 0.5635 0.6086  -5.91

Starting structure, polymorph S4, from a relaxation in r²SCAN+rVV10 that didn't meet its tolerances
atoms  volume (Å³ an atom)
48     12.269

Our DFT code, linear response in r²SCAN+U, polymorph S4, in a first state, with U in = Cr 4.0 eV, Eu 4.0 eV, cell repeated 2×1×1
Crystal: 96 atoms, lattice volume = 1177.805 Å³
Cr (atom 32 and its equivalents): n₀ = 4.1673, χ₀ = -0.2034 eV⁻¹, χ = -0.1178 eV⁻¹, U = 3.574 eV
Cr (atom 33 and its equivalents): n₀ = 4.1673, χ₀ = -0.2034 eV⁻¹, χ = -0.1178 eV⁻¹, U = 3.574 eV
Eu (atom 42 and its equivalents): n₀ = 6.0904, χ₀ = -0.0484 eV⁻¹, χ = -0.0429 eV⁻¹, U = 2.623 eV
Eu (atom 43 and its equivalents): n₀ = 6.0912, χ₀ = -0.0535 eV⁻¹, χ = -0.0464 eV⁻¹, U = 2.879 eV
Eu (atom 44 and its equivalents): n₀ = 6.0904, χ₀ = -0.0484 eV⁻¹, χ = -0.0429 eV⁻¹, U = 2.622 eV
Eu (atom 45 and its equivalents): n₀ = 6.0912, χ₀ = -0.0535 eV⁻¹, χ = -0.0464 eV⁻¹, U = 2.878 eV
Eu (atom 46 and its equivalents): n₀ = 6.0900, χ₀ = -0.0504 eV⁻¹, χ = -0.0443 eV⁻¹, U = 2.731 eV
Eu (atom 47 and its equivalents): n₀ = 6.0900, χ₀ = -0.0504 eV⁻¹, χ = -0.0443 eV⁻¹, U = 2.731 eV

Our DFT code, linear response in r²SCAN+U, polymorph S4, in the lowest state of an earlier search, with U in = Cr 3.57 eV, Eu 2.74 eV, cell repeated 2×1×1
Crystal: 96 atoms, lattice volume = 1177.805 Å³
Cr (atom 32 and its equivalents): n₀ = 4.1796, χ₀ = -0.2108 eV⁻¹, χ = -0.1192 eV⁻¹, U = 3.647 eV
Cr (atom 33 and its equivalents): n₀ = 4.1796, χ₀ = -0.2108 eV⁻¹, χ = -0.1192 eV⁻¹, U = 3.646 eV
Eu (atom 42 and its equivalents): n₀ = 6.1150, χ₀ = -0.0696 eV⁻¹, χ = -0.0562 eV⁻¹, U = 3.433 eV
Eu (atom 43 and its equivalents): n₀ = 6.1196, χ₀ = -0.0858 eV⁻¹, χ = -0.0644 eV⁻¹, U = 3.867 eV
Eu (atom 44 and its equivalents): n₀ = 6.1150, χ₀ = -0.0694 eV⁻¹, χ = -0.0561 eV⁻¹, U = 3.427 eV
Eu (atom 45 and its equivalents): n₀ = 6.1196, χ₀ = -0.0858 eV⁻¹, χ = -0.0644 eV⁻¹, U = 3.867 eV
Eu (atom 46 and its equivalents): n₀ = 6.1160, χ₀ = -0.0723 eV⁻¹, χ = -0.0579 eV⁻¹, U = 3.436 eV
Eu (atom 47 and its equivalents): n₀ = 6.1160, χ₀ = -0.0723 eV⁻¹, χ = -0.0579 eV⁻¹, U = 3.436 eV
